# Powder patterns and thermal motion: VCo5F20, polymorph S6

DFT here is VASP in r²SCAN+rVV10.

The nominal charges in VCo5F20 are V +5, Co +3 and F -1.

Conventional cell of polymorph S6 at 300 K, from DFT's static cell and the learned potential's expansion by zero-point and thermal motion together
| Space group | a (Å) | b | c | α (°) | β | γ |
| --- | --- | --- | --- | --- | --- | --- |
| P1 | 5.303 | 9.694 | 13.938 | 99.7 | 98.0 | 90.0 |

Its highest X-ray peaks from 2θ = 3.1° to 70°, simulated for a wavelength of 1.5406 Å and lines 0.12° wide, each given by the reflection that adds the most at its top, and how far the learned potential's own cell would shift that
| h k l | d (Å) | 2θ (°) | Peak's height (highest = 100) | Shift in 2θ (°) |
| --- | --- | --- | --- | --- |
| 0 0 1 | 13.601 | 6.49 | 100 | −0.09 |
| 0 1 0 | 9.554 | 9.25 | 10 | −0.07 |
| 0 1 −1 | 8.527 | 10.37 | 10 | −0.09 |
| 1 −2 0 | 3.576 | 24.88 | 32 | −0.09 |
| 1 2 0 | 3.492 | 25.49 | 23 | −0.12 |
| 0 0 4 | 3.400 | 26.19 | 22 | −0.36 |

Mean square displacements in S6 at 300 K, in the learned potential (Å²)
| F | V | Co |
| --- | --- | --- |
| 0.0195 | 0.0181 | 0.0091 |

Limits and warnings
Texture, absorption, anomalous scattering and diffuse scattering are left out.
The neutron pattern is the nuclei's alone, with no magnetic lines.
In S6 47% of the rms force at 600 K isn't harmonic, so its values at that temperature and above are rough.
No separate long-range electric term is added to the phonons, so the splitting of longitudinal from transverse optical modes is missing at Γ and rough near it.
Fluorescence from Co would raise the background at this wavelength (copper Kα₁).
